# Charges and bonding: Ta5Sb4As5Se8N18, polymorph S6

Calculated with VASP (r²SCAN+rVV10 and r²SCAN).

The nominal charges in Ta5Sb4As5Se8N18 are Ta +5, Sb +5, As +5, Se -2 and N -3.

Charges and bonding of Ta5Sb4As5Se8N18 in polymorph S6
Structure: S6 (P1), 40 atoms
Method: Bader basins of the density in r²SCAN with rVV10, by critic2

Bader charges (e) and basin volumes (Å³), as each element's mean (± is the change with lighter settings, and at least 0.01)
Ta: +2.08 ± 0.01, nominal charge +5, volume 12.4, sites from +1.66 to +2.36
Sb: +0.41 ± 0.01, nominal charge +5, volume 33.4, sites from +0.02 to +0.73
As: -0.05 ± 0.01, nominal charge +5, volume 24.3, sites from -0.39 to +0.34
Se: -0.70 ± 0.01, nominal charge -2, volume 29.4, sites from -0.82 to -0.50
N: -0.34 ± 0.01, nominal charge -3, volume 18.0, sites from -1.57 to +0.05
Nominal charges are assumed with the formula, for every polymorph alike, and need not be this structure's oxidation states
Away from the nuclei: 0.002 electrons per atom

Hirshfeld charges (e), as each element's mean
Ta +0.35, Sb +0.11, As +0.03, Se -0.13, N -0.07

Least density on the line between neighbours (e/Å³), as a mean, with their mean distance and the ELF there
N–N: 4.81 at 1.10 Å, ELF 0.87
Ta–N: 0.84 at 2.07 Å, ELF 0.39
As–As: 0.55 at 2.47 Å, ELF 0.77
Sb–As: 0.47 at 2.64 Å, ELF 0.71
Sb–Se: 0.43 at 2.67 Å, ELF 0.52
As–Se: 0.41 at 2.64 Å, ELF 0.57
Ta–Se: 0.40 at 2.71 Å, ELF 0.43
Ta–As: 0.39 at 2.70 Å, ELF 0.44

Range of the smooth density's electrostatic energy at the nuclei, among each element's sites (eV; not core levels: no exchange, correlation or one-centre terms)
Ta 0.97, Sb 0.79, As 0.95, Se 1.05, N 2.99

Wall time and hardware
Rough PBE steps, only to start the orbitals (for the charges), in VASP at 600 eV, 40 atoms of S6 (P1), 28 k-points, 208 bands: 2269 s on 16 CPU cores (Intel(R) Xeon(R) Processor)
r²SCAN+rVV10, self-consistent (for the charges), in VASP at 600 eV, 40 atoms of S6 (P1), 28 k-points, 208 bands: 2740 s on 16 CPU cores (Intel(R) Xeon(R) Processor)
r²SCAN+rVV10, ELF of converged orbitals (for the charges), in VASP at 600 eV, 40 atoms of S6 (P1), 28 k-points, 208 bands: 45 s on 16 CPU cores (Intel(R) Xeon(R) Processor)
Rough PBE steps, only to start the orbitals (for the charges' error bars), in VASP at 500 eV, 40 atoms of S6 (P1), 8 k-points, 205 bands: 242 s on 16 CPU cores (AMD EPYC)
r²SCAN, self-consistent (for the charges' error bars), in VASP at 500 eV, 40 atoms of S6 (P1), 8 k-points, 205 bands: 342 s on 16 CPU cores (AMD EPYC)
Bader basins in critic2, 40 atoms of S6 (P1), grid 54×180×320: 14.2 s with 16 CPU threads (Intel(R) Xeon(R) Processor)
Hirshfeld charges in critic2, 40 atoms of S6 (P1), grid 54×180×320: 18.5 s with 16 CPU threads (Intel(R) Xeon(R) Processor)
